# A swap for F1-1: Cs6KTlZn6Au4Cl24

Its self-consistent runs, the preliminary ones and those for corrections included. Energies and band edges depend on the cutoff and k-points, and different programs and functionals share no zero. A gap that is reported also takes in k-points off these meshes
| Program | Functional | Cutoff (eV) | Cell | Å³/atom | k-points | Energy (eV) | Band edges on its mesh (eV) | Pressure (GPa) | Largest force (eV/Å) |
| --- | --- | --- | --- | --- | --- | --- | --- | --- | --- |
| Our DFT code | r2scan+rvv10 | 500 | Cs6K1Tl1Zn6Au4Cl24 | 29.897 | 7 | −145739.36105 | 2.9126 6.4344 | −0.031 | 0.0291 |
| Our DFT code | r2scan+rvv10 | 500 | Cs6K1Tl1Zn6Au4Cl24 | 29.900 | 7 | −145739.36342 | 2.9107 6.4475 | 0.003 | 0.0089 |
| Our DFT code | r2scan+rvv10 | 500 | Cs6K1Tl1Zn6Au4Cl24 | 29.900 | 20 | −145739.36350 | 2.9044 6.4475 | 0.003 | 0.0089 |
| Our DFT code | r2scan+rvv10 | 500 | Cs12K2Tl2Zn12Au8Cl48 | 29.900 | 3 | −291478.57705 | 2.9079 6.4261 | 0.032 | 0.0182 |
| Our DFT code | r2scan+rvv10 (spin) | 500 | Cs12K2Tl2Zn12Au8Cl48 | 29.900 | 3 | −291478.57705 | 2.9079 6.4261 | 0.032 | 0.0182 |
| Our DFT code | r2scan+rvv10 | 500 | K2Cs12Tl2Zn12Au8Cl48 | 29.900 | 3 | −291478.60176 | 2.9032 6.4462 | 0.008 | 0.0115 |
| Our DFT code | r2scan+rvv10 (spin) | 500 | K2Cs12Tl2Zn12Au8Cl48 | 29.900 | 3 | −291478.60176 | 2.9032 6.4462 | 0.008 | 0.0115 |
| Our DFT code | r2scan+rvv10 | 500 | Cs12K2Tl2Zn12Au8Cl48 | 29.900 | 3 | −291478.51795 | 2.9204 6.4202 | 0.063 | 0.0210 |
| Our DFT code | r2scan+rvv10 (spin) | 500 | Cs12K2Tl2Zn12Au8Cl48 | 29.900 | 3 | −291478.51795 | 2.9204 6.4202 | 0.063 | 0.0210 |
| Our DFT code | r2scan+rvv10 | 500 | Cs6K1Tl1Zn6Au4Cl24 | 29.900 | 10 | −145739.36351 | 2.9107 6.4475 | 0.003 | 0.0089 |
| Our DFT code | r2scan+rvv10 | 500 | Cs6K1Tl1Zn6Au4Cl24 | 29.900 | 7 | −145739.36342 | 2.9107 6.4475 |  |  |
| Our DFT code | r2scan+rvv10 | 500 | Cs6K1Tl1Zn6Au4Cl24 | 29.900 | 6 | −145739.36352 | 2.9107 6.4475 | 0.003 | 0.0089 |
| Our DFT code | r2scan+rvv10 | 500 | K2Cs12Tl2Zn12Au8Cl48 | 29.900 | 6 | −291478.60177 | 2.9032 6.4462 | 0.008 | 0.0115 |
| Our DFT code | r2scan+rvv10 | 500 | Cs12K2Tl2Zn12Au8Cl48 | 29.900 | 6 | −291478.57709 | 2.9079 6.4261 | 0.032 | 0.0183 |
| Our DFT code | r2scan+rvv10 | 500 | Cs12K2Tl2Zn12Au8Cl48 | 29.900 | 6 | −291478.51809 | 2.9204 6.4202 | 0.063 | 0.0210 |
| Our DFT code | r2scan+rvv10 | 500 | Cs12K2Tl2Zn12Au8Cl48 | 29.900 | 3 | −291478.72667 | 2.9137 6.4482 | −0.002 | 0.0119 |
| Our DFT code | r2scan+rvv10 | 500 | Cs12K2Tl2Zn12Au8Cl48 | 29.900 | 6 | −291478.72665 | 2.9137 6.4482 | −0.002 | 0.0119 |
